# Searches of neighbouring compositions: CaCu5P4O16

DFT here is VASP in r²SCAN+rVV10. “The potential” is a learned interatomic potential.

CaCu2P2O8, as DFT relaxed it:
Fddd (origin choice 1); a 6.605, b 11.781, c 15.285, α 90.0, β 90.0, γ 90.0
Ca 8b 0.250 0.750 0.250
Cu 16c 0.875 0.625 0.375
P 16g 0.250 0.750 0.454
O 32h 0.436 0.751 0.393
O 32h 0.751 0.858 0.011
Ca has 8 O at 2.37–2.50 Å; Cu has 4 O at 1.93–1.94 Å; P has 4 O at 1.54 Å.

The relaxation of CaCu2P2O8 on the coarser k-mesh, printed by the script:
step   energy/eV  volume/Å³  force/(eV/Å)  pressure/GPa  cycles
   1  -251.03024     299.03        0.2102         0.519      20
   2  -251.01962    293.079        0.1956          1.91      13
   3   -251.0448    297.364        0.0119        -0.195      38

VASP's OSZICAR for CaCu2P2O8, on the final 4×4×3 k-mesh:
       N       E                     dE             d eps       ncg     rms          rms(c)
DAV:   1     0.278154661867E+04    0.27815E+04   -0.94094E+04  8336   0.179E+03
DAV:   2     0.114594975078E+03   -0.26670E+04   -0.24984E+04 11232   0.819E+02
DAV:   3    -0.315299470334E+03   -0.42989E+03   -0.41611E+03 14120   0.297E+02
DAV:   4    -0.342309375065E+03   -0.27010E+02   -0.26500E+02 13712   0.974E+01
DAV:   5    -0.343944157000E+03   -0.16348E+01   -0.16153E+01 14480   0.200E+01
DAV:   6    -0.344054057917E+03   -0.10990E+00   -0.10917E+00 14112   0.580E+00    0.409E+01
DAV:   7    -0.258060479040E+03    0.85994E+02   -0.81947E+01 13408   0.533E+01    0.425E+01
DAV:   8    -0.253752037800E+03    0.43084E+01   -0.12830E+01 14640   0.203E+01    0.336E+01
DAV:   9    -0.250819038863E+03    0.29330E+01   -0.10968E+01 12848   0.182E+01    0.162E+01
DAV:  10    -0.251055499493E+03   -0.23646E+00   -0.32379E+00 15120   0.104E+01    0.662E+00
DAV:  11    -0.251037478653E+03    0.18021E-01   -0.70221E-01 10664   0.896E+00    0.316E+00
DAV:  12    -0.251036378953E+03    0.10997E-02   -0.32403E-01 13280   0.356E+00    0.153E+00
DAV:  13    -0.251043795755E+03   -0.74168E-02   -0.33624E-02 10912   0.163E+00    0.739E-01
DAV:  14    -0.251045149854E+03   -0.13541E-02   -0.76669E-03 12896   0.433E-01    0.458E-01
DAV:  15    -0.251046210944E+03   -0.10611E-02   -0.15717E-03 12512   0.265E-01    0.146E-01
DAV:  16    -0.251046427593E+03   -0.21665E-03   -0.35742E-04 12856   0.104E-01    0.649E-02
DAV:  17    -0.251046456226E+03   -0.28633E-04   -0.98795E-05 12688   0.654E-02    0.547E-02
DAV:  18    -0.251046471529E+03   -0.15303E-04   -0.38413E-05 10080   0.556E-02    0.279E-02
DAV:  19    -0.251046480385E+03   -0.88559E-05   -0.16337E-05  7576   0.266E-02    0.122E-02
DAV:  20    -0.251046478638E+03    0.17464E-05   -0.50708E-06  6176   0.248E-02
   1 F= -.25104648E+03 E0= -.25104648E+03  d E =-.101459E-26  mag=     4.0000

CaCu4P2O10, as DFT relaxed it:
P-1; a 5.068, b 7.374, c 10.450, α 81.0, β 79.8, γ 84.5
Ca 2i 0.265 0.145 0.613
Cu 2i 0.731 0.405 0.540
Cu 2i 0.301 0.566 0.771
Cu 2i 0.212 0.467 0.078
Cu 2i 0.814 0.109 0.108
P 2i 0.845 0.803 0.662
P 2i 0.369 0.803 0.164
O 2i 0.373 0.457 0.620
O 2i 0.177 0.746 0.293
O 2i 0.923 0.665 0.561
O 2i 0.699 0.966 0.590
O 2i 0.891 0.150 0.296
O 2i 0.887 0.361 0.069
O 2i 0.662 0.713 0.785
O 2i 0.485 0.623 0.105
O 2i 0.208 0.927 0.069
O 2i 0.387 0.105 0.814
Ca has 7 O at 2.26–2.45 Å; Cu has 3 or 4 O at 1.85–2.15 Å; P has 4 O at 1.52–1.57 Å.

The relaxation of CaCu4P2O10 on the coarser k-mesh, printed by the script:
step   energy/eV  volume/Å³  force/(eV/Å)  pressure/GPa  cycles
   1  -321.26195    381.045        0.3255          0.22      27
   2  -321.30012    378.577        0.1281        -0.166      13
   3  -321.30921    378.711        0.0338         0.167      15

VASP's OSZICAR for CaCu4P2O10, on the final 5×3×3 k-mesh:
       N       E                     dE             d eps       ncg     rms          rms(c)
DAV:   1     0.380500467191E+04    0.38050E+04   -0.13194E+05 15160   0.188E+03
DAV:   2     0.214090632370E+03   -0.35909E+04   -0.33730E+04 18712   0.827E+02
DAV:   3    -0.399215142709E+03   -0.61331E+03   -0.58695E+03 26152   0.310E+02
DAV:   4    -0.444292503376E+03   -0.45077E+02   -0.43851E+02 24880   0.107E+02
DAV:   5    -0.447176216197E+03   -0.28837E+01   -0.28309E+01 26936   0.238E+01
DAV:   6    -0.447361637584E+03   -0.18542E+00   -0.18349E+00 25832   0.662E+00    0.540E+01
DAV:   7    -0.335764014910E+03    0.11160E+03   -0.17890E+02 21224   0.843E+01    0.793E+01
DAV:   8    -0.326644379180E+03    0.91196E+01   -0.43499E+01 19960   0.500E+01    0.497E+01
DAV:   9    -0.323307463389E+03    0.33369E+01   -0.17895E+01 20880   0.436E+01    0.427E+01
DAV:  10    -0.321005057507E+03    0.23024E+01   -0.14297E+01 23240   0.272E+01    0.305E+01
DAV:  11    -0.320953548725E+03    0.51509E-01   -0.11023E+01 24208   0.224E+01    0.233E+01
DAV:  12    -0.321184137430E+03   -0.23059E+00   -0.42456E+00 22752   0.200E+01    0.126E+01
DAV:  13    -0.321353860832E+03   -0.16972E+00   -0.21724E+00 24144   0.943E+00    0.864E+00
DAV:  14    -0.321310674044E+03    0.43187E-01   -0.38414E-01 20656   0.537E+00    0.563E+00
DAV:  15    -0.321305804103E+03    0.48699E-02   -0.26059E-01 24208   0.321E+00    0.275E+00
DAV:  16    -0.321306913057E+03   -0.11090E-02   -0.42972E-02 20896   0.222E+00    0.164E+00
DAV:  17    -0.321310023055E+03   -0.31100E-02   -0.25129E-02 26168   0.986E-01    0.106E+00
DAV:  18    -0.321310316017E+03   -0.29296E-03   -0.75551E-03 19776   0.926E-01    0.679E-01
DAV:  19    -0.321310011883E+03    0.30413E-03   -0.22853E-03 21728   0.494E-01    0.481E-01
DAV:  20    -0.321309767585E+03    0.24430E-03   -0.12605E-03 26048   0.384E-01    0.361E-01
DAV:  21    -0.321309871630E+03   -0.10405E-03   -0.56824E-04 26440   0.303E-01    0.201E-01
DAV:  22    -0.321309801227E+03    0.70403E-04   -0.66654E-04 26208   0.229E-01    0.119E-01
DAV:  23    -0.321309791418E+03    0.98083E-05   -0.13845E-04 19888   0.180E-01    0.619E-02
DAV:  24    -0.321309804305E+03   -0.12886E-04   -0.15229E-04 19416   0.896E-02    0.472E-02
DAV:  25    -0.321309807371E+03   -0.30660E-05   -0.39730E-05 14264   0.468E-02
   1 F= -.32130981E+03 E0= -.32130981E+03  d E =-.230493E-13  mag=     8.0009

CaCu3P2O9, as DFT relaxed it:
P-1; a 6.251, b 8.280, c 8.340, α 100.9, β 102.6, γ 111.4
Ca 2i 0.678 0.612 0.899
Cu 2i 0.579 0.242 0.388
Cu 2i 0.101 0.241 0.390
Cu 2i 0.141 0.923 0.233
P 2i 0.964 0.555 0.293
P 2i 0.389 0.162 0.729
O 2i 0.262 0.171 0.241
O 2i 0.702 0.446 0.284
O 2i 0.098 0.435 0.275
O 2i 0.905 0.295 0.527
O 2i 0.976 0.658 0.156
O 2i 0.126 0.038 0.714
O 2i 0.526 0.039 0.727
O 2i 0.500 0.684 0.104
O 2i 0.391 0.236 0.573
Ca has 6 O at 2.28–2.38 Å; Cu has 4 or 5 O at 1.90–2.13 Å; P has 4 O at 1.52–1.57 Å.

The relaxation of CaCu3P2O9 on the coarser k-mesh, printed by the script:
step   energy/eV  volume/Å³  force/(eV/Å)  pressure/GPa  cycles
   1  -285.34429    375.403        0.2698         0.291      23
   2   -285.3185    368.718        0.2847         1.494      14
   3  -285.35854    374.566        0.0427         0.009      17
   4  -285.35925    374.895        0.0239        -0.105      14

VASP's OSZICAR for CaCu3P2O9, on the final 4×3×3 k-mesh:
       N       E                     dE             d eps       ncg     rms          rms(c)
DAV:   1     0.322035470299E+04    0.32204E+04   -0.11189E+05 10816   0.181E+03
DAV:   2     0.188115407519E+03   -0.30322E+04   -0.28501E+04 14112   0.797E+02
DAV:   3    -0.351289571583E+03   -0.53940E+03   -0.51748E+03 18496   0.301E+02
DAV:   4    -0.392272743362E+03   -0.40983E+02   -0.39905E+02 17720   0.110E+02
DAV:   5    -0.394904625702E+03   -0.26319E+01   -0.25917E+01 19032   0.235E+01
DAV:   6    -0.395084717220E+03   -0.18009E+00   -0.17860E+00 18280   0.697E+00    0.458E+01
DAV:   7    -0.292177740494E+03    0.10291E+03   -0.10988E+02 16216   0.632E+01    0.493E+01
DAV:   8    -0.288227203376E+03    0.39505E+01   -0.21342E+01 19096   0.240E+01    0.389E+01
DAV:   9    -0.285468170345E+03    0.27590E+01   -0.96444E+00 15896   0.182E+01    0.203E+01
DAV:  10    -0.285244270385E+03    0.22390E+00   -0.50805E+00 20040   0.139E+01    0.112E+01
DAV:  11    -0.285358997675E+03   -0.11473E+00   -0.70502E-01 14704   0.591E+00    0.360E+00
DAV:  12    -0.285349604454E+03    0.93932E-02   -0.18733E-01 15672   0.482E+00    0.176E+00
DAV:  13    -0.285357868136E+03   -0.82637E-02   -0.13734E-01 18912   0.236E+00    0.847E-01
DAV:  14    -0.285358366587E+03   -0.49845E-03   -0.15711E-02 14688   0.128E+00    0.431E-01
DAV:  15    -0.285360114943E+03   -0.17484E-02   -0.13486E-02 15840   0.532E-01    0.232E-01
DAV:  16    -0.285360765267E+03   -0.65032E-03   -0.14354E-03 15312   0.311E-01    0.184E-01
DAV:  17    -0.285361052327E+03   -0.28706E-03   -0.48623E-04 17048   0.140E-01    0.679E-02
DAV:  18    -0.285361165656E+03   -0.11333E-03   -0.12945E-04 15144   0.892E-02    0.394E-02
DAV:  19    -0.285361186656E+03   -0.21000E-04   -0.68573E-05 14320   0.474E-02    0.341E-02
DAV:  20    -0.285361188899E+03   -0.22428E-05   -0.14256E-05  8992   0.353E-02
   1 F= -.28536119E+03 E0= -.28536119E+03  d E =-.214949E-33  mag=     6.0000

CuO, as DFT relaxed it:
Cccm; a 4.045, b 4.083, c 5.155, α 90.0, β 90.0, γ 90.0
Cu 4f 0.250 0.250 0.500
O 4b 0.000 0.500 0.250
Cu has 4 O at 1.93 Å.

The relaxation of CuO on the coarser k-mesh, printed by the script:
step  energy/eV  volume/Å³  force/(eV/Å)  pressure/GPa  cycles
   1  -35.72507     42.708        0.0032        -0.811      20
   2  -35.72761     42.597        0.0121        -0.103      15
   3  -35.72791     42.566        0.0036         0.072      13

VASP's OSZICAR for CuO, on the final 12×12×7 k-mesh:
       N       E                     dE             d eps       ncg     rms          rms(c)
DAV:   1     0.423292365738E+03    0.42329E+03   -0.19542E+04 33248   0.151E+03
DAV:   2    -0.109582694867E+02   -0.43425E+03   -0.38681E+03 36876   0.560E+02
DAV:   3    -0.508088926045E+02   -0.39851E+02   -0.38175E+02 43046   0.194E+02
DAV:   4    -0.520165026109E+02   -0.12076E+01   -0.12027E+01 43508   0.427E+01
DAV:   5    -0.520641640476E+02   -0.47661E-01   -0.47654E-01 45048   0.801E+00
DAV:   6    -0.520655689300E+02   -0.14049E-02   -0.14049E-02 45976   0.114E+00    0.223E+01
DAV:   7    -0.359803592247E+02    0.16085E+02   -0.17389E+01 43100   0.758E+01    0.254E+01
DAV:   8    -0.358634400541E+02    0.11692E+00   -0.20272E+00 48936   0.146E+01    0.187E+01
DAV:   9    -0.357281836142E+02    0.13526E+00   -0.66040E-01 47924   0.111E+01    0.813E+00
DAV:  10    -0.357614565162E+02   -0.33273E-01   -0.23878E-01 58220   0.747E+00    0.238E+00
DAV:  11    -0.357389990604E+02    0.22457E-01   -0.41262E-02 48652   0.327E+00    0.125E+00
DAV:  12    -0.357272510591E+02    0.11748E-01   -0.33596E-02 59478   0.312E+00    0.409E-01
DAV:  13    -0.357279511217E+02   -0.70006E-03   -0.56901E-03 38348   0.893E-01    0.232E-01
DAV:  14    -0.357281824914E+02   -0.23137E-03   -0.35896E-04 53916   0.406E-01    0.111E-01
DAV:  15    -0.357282754020E+02   -0.92911E-04   -0.18653E-04 44466   0.129E-01    0.597E-02
DAV:  16    -0.357282913144E+02   -0.15912E-04   -0.35324E-05 43992   0.180E-01    0.183E-02
DAV:  17    -0.357282951247E+02   -0.38103E-05   -0.56607E-06 38382   0.482E-02    0.670E-03
DAV:  18    -0.357282962201E+02   -0.10954E-05   -0.16377E-06 23622   0.157E-02
   1 F= -.35728296E+02 E0= -.35726677E+02  d E =-.323939E-02  mag=     1.8758

The lowest states of the two searches for CaCu3P2O9, in the potential:
group  atoms  Å³/atom  meV/atom
P-1       30    12.51       0.0
P-1       60    11.75      15.6
P-1       30    11.69      16.7
P-1       60    11.73      16.9
P1        60    11.81      17.2
P1        60    11.69      20.4
P21       30    11.34      20.7
P-1       30    11.34      21.7
P-1       60    11.80      22.7
P-1       60    11.81      23.0
P-1       30    12.05      26.0
P-1       60    11.97      26.1

The lowest of them:
P-1; a 6.261, b 8.270, c 8.325, α 100.7, β 102.5, γ 111.3
Ca 2i 0.676 0.611 0.898
Cu 2i 0.580 0.240 0.387
Cu 2i 0.102 0.242 0.391
Cu 2i 0.143 0.924 0.232
P 2i 0.965 0.557 0.294
P 2i 0.386 0.159 0.728
O 2i 0.264 0.173 0.241
O 2i 0.706 0.447 0.285
O 2i 0.100 0.437 0.277
O 2i 0.905 0.294 0.527
O 2i 0.977 0.660 0.157
O 2i 0.126 0.037 0.716
O 2i 0.524 0.038 0.726
O 2i 0.503 0.686 0.106
O 2i 0.386 0.232 0.571
Ca has 6 O at 2.27–2.40 Å; Cu has 4 or 5 O at 1.90–2.15 Å; P has 4 O at 1.52–1.57 Å.

The lowest states of the two searches for CaCu6P4O17, in the potential:
group  atoms  Å³/atom  meV/atom
P1        56    11.50       0.0
P1        56    11.88       5.7
P1        56    11.58       8.2
P1        56    11.39       8.4
P1        56    11.78      10.9
P1        56    11.29      10.9
P1        56    11.03      15.7
P1        56    10.94      15.8
P1        56    11.05      16.2
P1        56    11.05      18.9
P1        56    11.03      19.1
P1        56    11.38      19.2

The lowest of them:
P1; a 6.092, b 9.392, c 12.678, α 69.6, β 89.4, γ 72.2
Ca 0.803 0.182 0.845
Ca 0.155 0.842 0.130
Cu 0.811 0.752 0.822
Cu 0.450 0.371 0.609
Cu 0.752 0.153 0.189
Cu 0.108 0.698 0.652
Cu 0.975 0.508 0.501
Cu 0.296 0.326 0.942
Cu 0.643 0.941 0.439
Cu 0.486 0.638 0.395
Cu 0.171 0.257 0.192
Cu 0.283 0.051 0.589
Cu 0.660 0.691 0.051
Cu 0.848 0.307 0.367
P 0.631 0.623 0.643
P 0.775 0.408 0.970
P 0.351 0.041 0.848
P 0.801 0.049 0.623
P 0.188 0.598 0.023
P 0.317 0.392 0.356
P 0.135 0.954 0.388
P 0.559 0.971 0.159
O 0.194 0.553 0.575
O 0.652 0.445 0.684
O 0.725 0.589 0.939
O 0.149 0.647 0.897
O 0.584 0.367 0.925
O 0.274 0.341 0.484
O 0.828 0.646 0.703
O 0.401 0.730 0.659
O 0.986 0.333 0.919
O 0.174 0.999 0.931
O 0.956 0.121 0.540
O 0.410 0.187 0.858
O 0.951 0.886 0.709
O 0.242 0.091 0.727
O 0.609 0.019 0.564
O 0.681 0.163 0.681
O 0.585 0.904 0.879
O 0.753 0.463 0.429
O 0.254 0.410 0.070
O 0.299 0.569 0.311
O 0.670 0.678 0.513
O 0.118 0.368 0.296
O 0.812 0.338 0.101
O 0.377 0.644 0.069
O 0.975 0.678 0.075
O 0.547 0.283 0.338
O 0.970 0.886 0.462
O 0.739 0.035 0.085
O 0.995 0.127 0.301
O 0.562 0.809 0.159
O 0.251 0.850 0.321
O 0.312 0.090 0.125
O 0.651 0.971 0.275
O 0.317 0.986 0.451
Ca has 6 or 8 O at 2.30–2.76 Å; Cu has 4 or 5 O at 1.84–2.27 Å (uncounted ones from 2.23); P has 4 O at 1.50–1.59 Å.

The lowest states of the two searches for CaCu4P4O15, in the potential:
group  atoms  Å³/atom  meV/atom
P1        24    11.92       0.0
P1        48    11.99       4.5
P1        24    12.26       5.4
P1        48    12.24       7.3
P1        48    12.18       7.8
P1        48    11.26       8.8
P1        24    11.35       9.8
P1        48    11.76      10.7
P1        48    12.06      11.7
P1        48    11.79      12.1
P1        48    11.49      12.3
P1        24    11.93      16.2

The lowest of them:
P1; a 4.854, b 7.286, c 8.212, α 82.4, β 83.9, γ 87.5
Ca 0.876 0.638 0.913
Cu 0.891 0.336 0.627
Cu 0.342 0.666 0.557
Cu 0.760 0.899 0.218
Cu 0.260 0.194 0.261
P 0.293 0.952 0.966
P 0.347 0.342 0.858
P 0.841 0.937 0.523
P 0.754 0.443 0.320
O 0.042 0.373 0.384
O 0.771 0.091 0.623
O 0.987 0.775 0.624
O 0.629 0.287 0.253
O 0.307 0.134 0.832
O 0.654 0.383 0.829
O 0.782 0.616 0.194
O 0.425 0.005 0.115
O 0.600 0.490 0.484
O 0.191 0.455 0.719
O 0.024 0.988 0.357
O 0.436 0.795 0.888
O 0.204 0.384 0.020
O 0.985 0.920 0.008
O 0.578 0.869 0.454
Ca has 7 O at 2.30–2.55 Å; Cu has 4 or 5 O at 1.86–2.29 Å; P has 4 O at 1.49–1.61 Å.

The lowest states of the two searches for CaCu2P2O8, in the potential:
group  atoms  Å³/atom  meV/atom
Fddd      26    11.50       0.0
Fddd      26    11.50       0.0
P21/c     26    11.74      15.3
P21/c     26    11.74      15.3
P1        26    12.16      19.8
P-1       26    11.80      21.8
C2        13    12.08      22.0
C2        13    12.08      22.0
P1        13    12.18      23.2
P1        13    12.18      23.2
P-1       26    12.04      23.5
P-1       26    10.84      24.6

The lowest of them:
Fddd (origin choice 1); a 6.604, b 11.887, c 15.237, α 90.0, β 90.0, γ 90.0
Ca 8b 0.750 0.750 0.750
Cu 16c 0.375 0.625 0.875
P 16g 0.750 0.750 0.954
O 32h 0.935 0.753 0.893
O 32h 0.249 0.856 0.511
Ca has 8 O at 2.38–2.50 Å; Cu has 4 O at 1.93–1.94 Å; P has 4 O at 1.54 Å.

The lowest states of the two searches for Ca2Cu5P4O17, in the potential:
group  atoms  Å³/atom  meV/atom
P1        56    11.88       0.0
P1        56    11.77       2.2
P1        56    11.45       6.1
P1        56    11.41       7.2
P1        56    11.44       8.4
P1        56    11.77       8.8
P1        56    11.64       9.5
P1        56    11.53       9.8
P1        56    11.48      10.4
P1        56    11.71      11.0
P1        56    11.55      11.6
P1        56    11.76      11.7

The lowest of them:
P1; a 6.210, b 9.113, c 12.746, α 100.8, β 91.2, γ 109.5
Ca 0.654 0.024 0.418
Ca 0.137 0.938 0.111
Ca 0.724 0.276 0.051
Ca 0.532 0.651 0.727
Cu 0.474 0.277 0.282
Cu 0.845 0.734 0.464
Cu 0.008 0.460 0.299
Cu 0.665 0.605 0.197
Cu 0.823 0.976 0.917
Cu 0.961 0.402 0.745
Cu 0.309 0.638 0.956
Cu 0.294 0.290 0.835
Cu 0.163 0.364 0.545
Cu 0.322 0.023 0.626
P 0.222 0.332 0.096
P 0.310 0.625 0.455
P 0.132 0.037 0.400
P 0.645 0.914 0.138
P 0.669 0.401 0.537
P 0.764 0.564 0.911
P 0.326 0.963 0.856
P 0.848 0.024 0.681
O 0.718 0.442 0.241
O 0.389 0.503 0.109
O 0.284 0.465 0.378
O 0.353 0.223 0.124
O 0.980 0.613 0.989
O 0.096 0.657 0.413
O 0.642 0.308 0.421
O 0.034 0.326 0.173
O 0.532 0.755 0.444
O 0.037 0.163 0.456
O 0.817 0.016 0.071
O 0.925 0.883 0.372
O 0.614 0.021 0.237
O 0.315 0.017 0.473
O 0.767 0.801 0.162
O 0.408 0.821 0.077
O 0.229 0.081 0.296
O 0.248 0.484 0.826
O 0.736 0.581 0.550
O 0.604 0.396 0.923
O 0.858 0.358 0.592
O 0.288 0.597 0.570
O 0.640 0.686 0.928
O 0.099 0.274 0.984
O 0.451 0.348 0.596
O 0.817 0.553 0.792
O 0.130 0.956 0.930
O 0.990 0.953 0.603
O 0.310 0.804 0.793
O 0.996 0.197 0.736
O 0.555 0.045 0.927
O 0.782 0.919 0.764
O 0.638 0.026 0.617
O 0.325 0.081 0.780
Ca has 6 or 7 O at 2.22–2.68 Å; Cu has 3 to 5 O at 1.80–2.28 Å (uncounted ones from 2.31); P has 4 O at 1.49–1.57 Å.

The lowest states of the two searches for CaCu4P2O10, in the potential:
group  atoms  Å³/atom  meV/atom
P-1       34    11.21       0.0
P1        34    12.15      10.1
P-1       34    11.44      11.4
P-1       17    11.43      12.1
P1        17    11.35      16.5
P1        51    11.81      17.2
P-1       34    11.73      18.9
P1        34    11.84      19.1
P1        51    11.73      19.4
P1        51    11.80      20.3
P1        34    12.36      21.6
P1        34    12.20      23.0

The lowest of them:
P-1; a 5.093, b 7.365, c 10.456, α 81.2, β 80.4, γ 84.4
Ca 2i 0.264 0.145 0.614
Cu 2i 0.733 0.407 0.541
Cu 2i 0.308 0.565 0.772
Cu 2i 0.214 0.465 0.076
Cu 2i 0.818 0.108 0.109
P 2i 0.847 0.803 0.662
P 2i 0.367 0.803 0.165
O 2i 0.376 0.459 0.619
O 2i 0.178 0.746 0.293
O 2i 0.925 0.666 0.560
O 2i 0.700 0.966 0.590
O 2i 0.892 0.151 0.295
O 2i 0.886 0.361 0.069
O 2i 0.667 0.712 0.783
O 2i 0.483 0.622 0.107
O 2i 0.206 0.925 0.069
O 2i 0.392 0.104 0.814
Ca has 7 O at 2.26–2.47 Å; Cu has 3 or 4 O at 1.86–2.12 Å; P has 4 O at 1.52–1.57 Å.
